# A pull to the peak of the stress for F1-1: KRbV3AgO9

Its self-consistent runs, the preliminary ones and those for corrections included. Energies and band edges depend on the cutoff and k-points, and different programs and functionals share no zero. A gap that is reported also takes in k-points off these meshes
| Program | Functional | Cutoff (eV) | Cell | Å³/atom | k-points | Energy (eV) | Band edges on its mesh (eV) | Pressure (GPa) | Largest force (eV/Å) |
| --- | --- | --- | --- | --- | --- | --- | --- | --- | --- |
| Our DFT code | r2scan+rvv10 | 500 | Rb4K4Ag4V12O36 | 15.626 | 6 | −105180.61521 | 5.2517 7.4112 | −0.005 | 0.0039 |
| Our DFT code | r2scan+rvv10 | 500 | Rb4K4Ag4V12O36 | 15.626 | 17 | −105180.61514 | 5.2568 7.4112 | −0.005 | 0.0039 |
| Our DFT code | r2scan+rvv10 | 500 | Rb4K4Ag4V12O36 | 15.694 | 8 | −105180.60399 | 5.1766 7.3544 | −0.148 | 0.0007 |
| Our DFT code | r2scan+rvv10 | 500 | Rb4K4Ag4V12O36 | 15.852 | 8 | −105180.58041 | 5.0303 7.2549 | −0.582 | 0.0009 |
| Our DFT code | r2scan+rvv10 | 500 | Rb4K4Ag4V12O36 | 15.852 | 8 | −105180.58371 | 5.0661 7.2482 | −0.620 | 0.0019 |
| Our DFT code | r2scan+rvv10 | 500 | Rb4K4Ag4V12O36 | 15.693 | 8 | −105180.58094 | 5.1530 7.3299 | −0.126 | 0.0010 |
| Our DFT code | r2scan+rvv10 | 500 | Rb4K4Ag4V12O36 | 15.674 | 8 | −105180.60622 | 5.2068 7.3753 | −0.099 | 0.0028 |
| Our DFT code | r2scan+rvv10 | 500 | Rb4K4Ag4V12O36 | 15.675 | 8 | −105180.60619 | 5.2051 7.3747 | −0.101 | 0.0024 |
| Our DFT code | r2scan+rvv10 | 500 | Rb4K4Ag4V12O36 | 15.809 | 8 | −105180.47221 | 5.0502 7.2814 | −0.353 | 0.0012 |
| Our DFT code | r2scan+rvv10 | 500 | Rb4K4Ag4V12O36 | 15.837 | 8 | −105180.47284 | 5.0231 7.2609 | −0.424 | 0.0003 |
| Our DFT code | r2scan+rvv10 | 500 | Rb4K4Ag4V12O36 | 15.834 | 8 | −105180.47284 | 5.0257 7.2634 | −0.416 | 0.0004 |
| Our DFT code | r2scan+rvv10 | 500 | Rb4K4Ag4V12O36 | 16.021 | 8 | −105180.04973 | 4.8512 7.1519 | −0.710 | 0.0024 |
| Our DFT code | r2scan+rvv10 | 500 | Rb4K4Ag4V12O36 | 16.064 | 8 | −105180.05280 | 4.8204 7.1193 | −0.793 | 0.0019 |
| Our DFT code | r2scan+rvv10 | 500 | Rb4K4Ag4V12O36 | 16.075 | 8 | −105180.05293 | 4.8126 7.1115 | −0.816 | 0.0012 |
| Our DFT code | r2scan+rvv10 | 500 | Rb4K4Ag4V12O36 | 16.292 | 8 | −105179.41233 | 4.7406 6.9973 | −0.939 | 0.0017 |
| Our DFT code | r2scan+rvv10 | 500 | Rb4K4Ag4V12O36 | 16.357 | 8 | −105179.41979 | 4.6739 6.9424 | −1.053 | 0.0013 |
| Our DFT code | r2scan+rvv10 | 500 | Rb4K4Ag4V12O36 | 16.359 | 8 | −105179.41996 | 4.6728 6.9398 | −1.040 | 0.0020 |
| Our DFT code | r2scan+rvv10 | 500 | Rb4K4Ag4V12O36 | 16.623 | 8 | −105178.83461 | 4.4157 6.8483 | −0.639 | 0.0077 |
| Our DFT code | r2scan+rvv10 | 500 | Rb4K4Ag4V12O36 | 16.692 | 8 | −105178.85491 | 4.3584 6.7970 | −0.694 | 0.0044 |
| Our DFT code | r2scan+rvv10 | 500 | Rb4K4Ag4V12O36 | 16.730 | 8 | −105178.85749 | 4.3320 6.7650 | −0.679 | 0.0062 |
| Our DFT code | r2scan+rvv10 | 500 | Rb4K4Ag4V12O36 | 16.219 | 8 | −105179.75432 | 4.7398 7.0198 | −0.984 | 0.0022 |
| Our DFT code | r2scan+rvv10 | 500 | Rb4K4Ag4V12O36 | 16.211 | 8 | −105179.75460 | 4.7516 7.0280 | −0.966 | 0.0013 |
| Our DFT code | r2scan+rvv10 | 500 | Rb4K4Ag4V12O36 | 16.493 | 8 | −105179.09473 | 4.5462 6.9012 | −0.801 | 0.0031 |
| Our DFT code | r2scan+rvv10 | 500 | Rb4K4Ag4V12O36 | 16.534 | 8 | −105179.10060 | 4.4935 6.8674 | −0.840 | 0.0092 |
| Our DFT code | r2scan+rvv10 | 500 | Rb4K4Ag4V12O36 | 16.544 | 8 | −105179.10102 | 4.4897 6.8585 | −0.837 | 0.0082 |
| Our DFT code | r2scan+rvv10 | 500 | Rb4K4Ag4V12O36 | 16.286 | 8 | −105179.59010 | 4.7142 6.9820 | −1.023 | 0.0016 |
| Our DFT code | r2scan+rvv10 | 500 | Rb4K4Ag4V12O36 | 16.431 | 8 | −105179.24996 | 4.6190 6.9064 | −0.990 | 0.0013 |
| Our DFT code | r2scan+rvv10 | 500 | Rb4K4Ag4V12O36 | 16.444 | 8 | −105179.25045 | 4.6019 6.8946 | −1.000 | 0.0111 |
